# Inelastic neutron scattering: PtPb3Cl10, polymorph S7

The nominal charges in PtPb3Cl10 are Pt +4, Pb +2 and Cl -1.

Inelastic neutron scattering of polymorph S7: peaks of a powder's coherent one-phonon spectrum at 20 K, from the learned potential's phonons, averaged over Q from 2 to 10 1/Å
A peak is a bin, 0.59 meV wide, that stands over three combined standard errors above the dip between it and any higher one. The search starts after the first bin that lies wholly above 0.1 THz, and at most the ten highest are listed.
| Energy (meV) | THz | S (fm² per meV and atom) | Standard error of S over ten batches of directions |
| --- | --- | --- | --- |
| 2.1 | 0.50 | 0.8141 | ±0.0340 |
| 3.8 | 0.93 | 0.6685 | ±0.0097 |
| 7.4 | 1.78 | 0.4734 | ±0.0090 |
| 10.9 | 2.64 | 0.4773 | ±0.0100 |
| 12.7 | 3.07 | 0.3797 | ±0.0085 |
| 15.0 | 3.64 | 0.3929 | ±0.0055 |
| 19.2 | 4.63 | 0.3708 | ±0.0102 |
| 23.3 | 5.63 | 0.2902 | ±0.0069 |
| 24.5 | 5.92 | 0.3011 | ±0.0045 |
| 45.1 | 10.91 | 0.1503 | ±0.0021 |

Limits and warnings
The bars cover the sampling alone. Incoherent scattering, absorption, scattering by several phonons and the modes' widths are left out, as is which Q and E an instrument can reach.
With the force constants interpolated between the supercell's own wave vectors, S7 has imaginary modes down to 0.34i THz, which are left out of any sum that meets them. At q = (−1/12, −1/6, −1/6) in the conventional cell's reciprocal axes, interpolation gives 0.34i THz, and a supercell that holds that wave vector gives 0.38 THz. So that mode is an artefact of the interpolation. False softness tends to overstate the atoms' thermal motion, and makes other values that hang on the lowest modes less sure.
In S7 56% of the rms force at 600 K isn't harmonic, so its values at that temperature and above are rough.
For Pb in S7 60% of the rms force isn't harmonic at 300 K, so that element's motion is rough from there.
No separate long-range electric term is added to the phonons, so the splitting of longitudinal from transverse optical modes is missing at Γ and rough near it.

Wall time and hardware
The phonons, the pair distributions and the neutron spectra together, in the learned potential, for S7 (28 atoms in the cell): 13 s on one H100 and 20 CPU cores, both shared with up to five other calculations.
